# A search under pressure: In2Ni3Si3

DFT here is VASP in r²SCAN+rVV10.

S1 at 5 GPa, as DFT relaxed it:
P21/m; a 4.692, b 3.736, c 26.413, α 90.0, β 92.8, γ 90.0
In 2e 0.769 0.750 0.985
In 2e 0.231 0.750 0.515
In 2e 0.977 0.250 0.380
In 2e 0.559 0.250 0.589
Si 2e 0.328 0.750 0.169
Si 2e 0.150 0.750 0.880
Si 2e 0.554 0.750 0.077
Si 2e 0.132 0.250 0.775
Si 2e 0.350 0.250 0.274
Si 2e 0.357 0.250 0.683
Ni 2e 0.355 0.250 0.112
Ni 2e 0.099 0.250 0.197
Ni 2e 0.599 0.250 0.197
Ni 2e 0.962 0.250 0.920
Ni 2e 0.158 0.750 0.718
Ni 2e 0.159 0.750 0.311
In has 0 to 3 Si at 2.67–3.36 Å (uncounted ones from 3.37); Ni has 5 or 6 Si at 2.27–2.65 Å; Si–Si contacts of 2.55 Å; Ni–Ni contacts of 2.35 Å.

VASP's OSZICAR for S1 at 5 GPa, and the stress from its OUTCAR, to which the script adds a correction for the finite basis (the Pulay stress):
       N       E                     dE             d eps       ncg     rms          rms(c)
DAV:   1     0.137908506463E+05    0.13791E+05   -0.97066E+04 23225   0.755E+03
DAV:   2     0.623704925513E+04   -0.75538E+04   -0.67280E+04 25705   0.274E+03
DAV:   3     0.172843137700E+04   -0.45086E+04   -0.42655E+04 25710   0.146E+03
DAV:   4     0.100634875665E+03   -0.16278E+04   -0.15293E+04 29110   0.124E+03
DAV:   5    -0.371655855674E+03   -0.47229E+03   -0.42155E+03 30870   0.898E+02
DAV:   6    -0.520984348774E+03   -0.14933E+03   -0.14195E+03 32845   0.494E+02    0.105E+02
DAV:   7    -0.439840868432E+03    0.81143E+02   -0.55342E+02 35420   0.357E+02    0.466E+01
DAV:   8    -0.440880014250E+03   -0.10391E+01   -0.11251E+02 34170   0.176E+02    0.303E+01
DAV:   9    -0.439558316953E+03    0.13217E+01   -0.36860E+01 35930   0.947E+01    0.202E+01
DAV:  10    -0.439987256363E+03   -0.42894E+00   -0.71241E+00 33070   0.384E+01    0.188E+01
DAV:  11    -0.440183935100E+03   -0.19668E+00   -0.42575E+00 35990   0.298E+01    0.138E+01
DAV:  12    -0.440371362885E+03   -0.18743E+00   -0.28248E+00 33880   0.427E+01    0.667E+00
DAV:  13    -0.440327542282E+03    0.43821E-01   -0.82909E-01 33330   0.197E+01    0.483E+00
DAV:  14    -0.440241420400E+03    0.86122E-01   -0.25925E-01 35130   0.832E+00    0.432E+00
DAV:  15    -0.440110773266E+03    0.13065E+00   -0.17863E-01 35560   0.968E+00    0.327E+00
DAV:  16    -0.440045650118E+03    0.65123E-01   -0.14157E-01 35070   0.831E+00    0.266E+00
DAV:  17    -0.440037730642E+03    0.79195E-02   -0.99324E-02 34490   0.829E+00    0.118E+00
DAV:  18    -0.440040464732E+03   -0.27341E-02   -0.56651E-02 33870   0.397E+00    0.900E-01
DAV:  19    -0.440040914307E+03   -0.44958E-03   -0.85367E-03 32560   0.142E+00    0.808E-01
DAV:  20    -0.440038444407E+03    0.24699E-02   -0.17094E-03 35160   0.141E+00    0.731E-01
DAV:  21    -0.440034768486E+03    0.36759E-02   -0.86534E-03 32700   0.391E+00    0.447E-01
DAV:  22    -0.440034932471E+03   -0.16399E-03   -0.56626E-03 33110   0.141E+00    0.203E-01
DAV:  23    -0.440034828059E+03    0.10441E-03   -0.12230E-03 34850   0.861E-01    0.149E-01
DAV:  24    -0.440034756629E+03    0.71430E-04   -0.62358E-04 27050   0.464E-01    0.103E-01
DAV:  25    -0.440034676615E+03    0.80014E-04   -0.35772E-04 29950   0.517E-01    0.103E-01
DAV:  26    -0.440034621505E+03    0.55110E-04   -0.15671E-04 26290   0.208E-01    0.922E-02
DAV:  27    -0.440034562954E+03    0.58551E-04   -0.62937E-05 19640   0.161E-01    0.711E-02
DAV:  28    -0.440034641855E+03   -0.78901E-04   -0.11115E-04 24310   0.240E-01    0.539E-02
DAV:  29    -0.440034650864E+03   -0.90086E-05   -0.74233E-05 19230   0.142E-01
   1 F= -.44003465E+03 E0= -.44000708E+03  d E =-.551377E-01
  in kB      36.08682    35.64871    35.77767     0.00000     0.00000     0.13059
  external pressure =       35.84 kB  Pullay stress =        0.00 kB

S5 at 5 GPa, as DFT relaxed it:
C2/m; a 26.140, b 3.732, c 4.715, α 90.0, β 92.4, γ 90.0
In 4i 0.286 0.000 0.667
In 4i 0.184 0.000 0.878
Si 4i 0.028 0.500 0.768
Si 4i 0.422 0.500 0.752
Si 4i 0.121 0.500 0.541
Ni 4i 0.085 0.000 0.740
Ni 2a 0.000 0.000 0.000
Ni 2c 0.000 0.000 0.500
Ni 4i 0.384 0.000 0.943
In has 1 or 3 Si at 2.66–3.33 Å; Ni has 5 or 6 Si at 2.28–2.62 Å; Si–Si contacts of 2.56 Å.

VASP's OSZICAR for S5 at 5 GPa, and the stress from its OUTCAR, to which the script adds a correction for the finite basis (the Pulay stress):
       N       E                     dE             d eps       ncg     rms          rms(c)
DAV:   1    -0.228279723966E+03   -0.22828E+03   -0.25081E+01 39100   0.161E+02    0.168E+01
DAV:   2    -0.242344797057E+03   -0.14065E+02   -0.75194E+01 30460   0.451E+02    0.553E+01
DAV:   3    -0.222907799900E+03    0.19437E+02   -0.10501E+02 29260   0.322E+02    0.197E+01
DAV:   4    -0.220830266761E+03    0.20775E+01   -0.98658E+00 34855   0.128E+02    0.921E+00
DAV:   5    -0.220321444898E+03    0.50882E+00   -0.25398E+00 34220   0.691E+01    0.711E+00
DAV:   6    -0.220047948356E+03    0.27350E+00   -0.90542E-01 35260   0.390E+01    0.445E+00
DAV:   7    -0.219878483334E+03    0.16947E+00   -0.40400E-01 36920   0.253E+01    0.204E+00
DAV:   8    -0.219919516406E+03   -0.41033E-01   -0.36444E-01 37290   0.302E+01    0.262E+00
DAV:   9    -0.219863898151E+03    0.55618E-01   -0.16069E-01 32130   0.234E+01    0.483E-01
DAV:  10    -0.219871861890E+03   -0.79637E-02   -0.54327E-02 37600   0.621E+00    0.698E-01
DAV:  11    -0.219871835684E+03    0.26207E-04   -0.84739E-03 36160   0.328E+00    0.584E-01
DAV:  12    -0.219868276490E+03    0.35592E-02   -0.84064E-03 37570   0.406E+00    0.843E-02
DAV:  13    -0.219868485167E+03   -0.20868E-03   -0.21884E-03 38260   0.761E-01    0.563E-02
DAV:  14    -0.219868485120E+03    0.47214E-07   -0.16774E-04 30480   0.317E-01    0.381E-02
DAV:  15    -0.219868489325E+03   -0.42053E-05   -0.63965E-05 29720   0.388E-01    0.380E-02
DAV:  16    -0.219868483789E+03    0.55359E-05   -0.18107E-05 21320   0.260E-01    0.116E-02
DAV:  17    -0.219868484265E+03   -0.47557E-06   -0.69293E-06 14540   0.761E-02
   1 F= -.21986848E+03 E0= -.21985666E+03  d E =-.236576E-01
  in kB      37.10914    37.04582    35.85498     0.00000     0.00000     0.50152
  external pressure =       36.67 kB  Pullay stress =        0.00 kB

S9 at 5 GPa, as DFT relaxed it:
Cm; a 26.533, b 3.723, c 4.688, α 90.0, β 94.8, γ 90.0
In 2a 0.760 0.000 0.071
In 2a 0.685 0.500 0.745
In 2a 0.656 0.000 0.232
In 2a 0.788 0.500 0.539
Si 2a 0.998 0.000 0.194
Si 2a 0.944 0.000 0.667
Si 2a 0.895 0.500 0.182
Si 2a 0.550 0.000 0.755
Si 2a 0.590 0.500 0.482
Si 2a 0.852 0.000 0.875
Ni 2a 0.555 0.000 0.255
Ni 2a 0.887 0.500 0.684
Ni 2a 0.971 0.500 0.947
Ni 2a 0.972 0.500 0.448
Ni 2a 0.856 0.000 0.361
Ni 2a 0.592 0.500 0.967
In has 1 or 3 Si at 2.67–3.45 Å; Ni has 4 to 6 Si at 2.27–2.62 Å; Si–Si contacts of 2.54–2.56 Å; Ni–Ni contacts of 2.34–2.35 Å.

VASP's OSZICAR for S9 at 5 GPa, and the stress from its OUTCAR, to which the script adds a correction for the finite basis (the Pulay stress):
       N       E                     dE             d eps       ncg     rms          rms(c)
DAV:   1    -0.221919285924E+03   -0.22192E+03   -0.10497E+01 38800   0.818E+01    0.105E+01
DAV:   2    -0.227335816980E+03   -0.54165E+01   -0.34483E+01 31590   0.264E+02    0.291E+01
DAV:   3    -0.220063635276E+03    0.72722E+01   -0.28434E+01 29580   0.199E+02    0.839E+00
DAV:   4    -0.219880250887E+03    0.18338E+00   -0.26780E+00 35260   0.660E+01    0.351E+00
DAV:   5    -0.219865393446E+03    0.14857E-01   -0.65668E-01 36530   0.307E+01    0.265E+00
DAV:   6    -0.219861627259E+03    0.37662E-02   -0.25936E-01 30590   0.293E+01    0.204E+00
DAV:   7    -0.219860798741E+03    0.82852E-03   -0.15589E-01 37010   0.183E+01    0.117E+00
DAV:   8    -0.219858248284E+03    0.25505E-02   -0.89822E-02 30440   0.174E+01    0.995E-01
DAV:   9    -0.219849262035E+03    0.89862E-02   -0.38072E-02 33360   0.102E+01    0.222E-01
DAV:  10    -0.219850107566E+03   -0.84553E-03   -0.98936E-03 38580   0.219E+00    0.205E-01
DAV:  11    -0.219850109862E+03   -0.22962E-05   -0.10073E-03 32210   0.112E+00    0.168E-01
DAV:  12    -0.219850137527E+03   -0.27666E-04   -0.72280E-04 30560   0.106E+00    0.156E-01
DAV:  13    -0.219849988137E+03    0.14939E-03   -0.52858E-04 35320   0.108E+00    0.371E-02
DAV:  14    -0.219850003480E+03   -0.15343E-04   -0.18418E-04 35300   0.405E-01    0.260E-02
DAV:  15    -0.219850000885E+03    0.25950E-05   -0.27665E-05 22230   0.248E-01
   1 F= -.21985000E+03 E0= -.21983874E+03  d E =-.225232E-01
  in kB      34.66946    35.47091    34.58791    -0.00000    -0.00000    -0.14703
  external pressure =       34.91 kB  Pullay stress =        0.00 kB

In at 5 GPa, as DFT relaxed it:
Fm-3m; a 4.561, b 4.561, c 4.561, α 90.0, β 90.0, γ 90.0
In 4b 0.500 0.000 0.000
In has 12 neighbours at 3.22 Å.

VASP's OSZICAR for In at 5 GPa, and the stress from its OUTCAR, to which the script adds a correction for the finite basis (the Pulay stress):
       N       E                     dE             d eps       ncg     rms          rms(c)
DAV:   1    -0.222102795472E+02   -0.22210E+02   -0.27600E-01  6584   0.143E+01    0.105E+00
DAV:   2    -0.222079137876E+02    0.23658E-02   -0.30639E-02  7504   0.603E+00    0.956E-01
DAV:   3    -0.222085729513E+02   -0.65916E-03   -0.16179E-03  6056   0.216E+00    0.427E-01
DAV:   4    -0.222088668646E+02   -0.29391E-03   -0.22096E-04  5688   0.169E-01    0.102E-01
DAV:   5    -0.222088991753E+02   -0.32311E-04   -0.92466E-05  6456   0.130E-01    0.384E-02
DAV:   6    -0.222089022496E+02   -0.30744E-05   -0.30731E-06  5992   0.425E-02    0.115E-02
DAV:   7    -0.222089028998E+02   -0.65015E-06   -0.12854E-07  3888   0.817E-03    0.372E-03
DAV:   8    -0.222089034752E+02   -0.57537E-06   -0.51673E-08  3296   0.750E-03    0.843E-04
DAV:   9    -0.222089035500E+02   -0.74864E-07   -0.34363E-08  3288   0.399E-03
   1 F= -.22208904E+02 E0= -.22207802E+02  d E =-.220221E-02
  in kB      47.19332    47.19332    47.19332     0.00000    -0.00000    -0.00000
  external pressure =       47.19 kB  Pullay stress =        0.00 kB

SiNi at 5 GPa, as DFT relaxed it:
Pnma; a 5.035, b 3.337, c 5.483, α 90.0, β 90.0, γ 90.0
Si 4c 0.823 0.250 0.086
Ni 4c 0.509 0.750 0.187
Ni has 6 Si at 2.25–2.36 Å.

VASP's OSZICAR for SiNi at 5 GPa, and the stress from its OUTCAR, to which the script adds a correction for the finite basis (the Pulay stress):
       N       E                     dE             d eps       ncg     rms          rms(c)
DAV:   1    -0.884672284588E+02   -0.88467E+02   -0.26495E+00 20560   0.434E+01    0.539E+00
DAV:   2    -0.888409994630E+02   -0.37377E+00   -0.51423E+00 18752   0.115E+02    0.795E+00
DAV:   3    -0.881476117442E+02    0.69339E+00   -0.18590E+00 17656   0.728E+01    0.136E+00
DAV:   4    -0.881675894268E+02   -0.19978E-01   -0.14334E-01 21168   0.648E+00    0.409E-01
DAV:   5    -0.881663895366E+02    0.11999E-02   -0.80574E-03 19608   0.344E+00    0.977E-02
DAV:   6    -0.881663791718E+02    0.10365E-04   -0.83690E-04 21876   0.626E-01    0.456E-02
DAV:   7    -0.881664215512E+02   -0.42379E-04   -0.53269E-05 16928   0.161E-01    0.272E-02
DAV:   8    -0.881664017940E+02    0.19757E-04   -0.11306E-05 12516   0.158E-01    0.369E-03
DAV:   9    -0.881663968325E+02    0.49615E-05   -0.20695E-06  8784   0.703E-02    0.461E-03
DAV:  10    -0.881663939328E+02    0.28997E-05   -0.11911E-06  8494   0.599E-02    0.206E-04
DAV:  11    -0.881663940645E+02   -0.13171E-06   -0.11573E-06  8512   0.283E-02
   1 F= -.88166394E+02 E0= -.88161247E+02  d E =-.102937E-01
  in kB      38.34158    22.25186    25.52703     0.00000     0.00000     0.00000
  external pressure =       28.71 kB  Pullay stress =        0.00 kB
